# A search for the easiest hydrolysis for S10: BeCr2Pt2F12

Its self-consistent runs, the preliminary ones and those for corrections included. Energies and band edges depend on the cutoff and k-points, and different programs and functionals share no zero
| Program | Functional | Cutoff (eV) | Cell | Å³/atom | k-points | Energy (eV) | Pressure (GPa) | Largest force (eV/Å) |
| --- | --- | --- | --- | --- | --- | --- | --- | --- |
| VASP | r2scan+rvv10 (spin) | 500 | Be3F6 | 10.979 | 13 | −61.48928 |  | 0.0410 |
| VASP | r2scan+rvv10 | 600 | Be3F6 | 10.496 | 7 | −61.50010 | 0.068 | 0.0113 |
| VASP | r2scan+rvv10 | 600 | Be3F6 | 10.496 | 38 | −61.50019 | 0.062 | 0.0113 |
| VASP | r2scan+rvv10 (spin) | 500 | Cr2F6 | 11.575 | 13 | −74.85068 |  | 0.0177 |
| VASP | r2scan+rvv10 (spin) | 600 | Cr2F6 | 11.191 | 10 | −74.88554 | 0.050 | 0.0009 |
| VASP | r2scan+rvv10 | 500 | Cr2F6 | 11.191 | 13 | −69.35728 |  | 0.3524 |
| VASP | r2scan+rvv10 (spin) | 500 | Cr2F6 | 11.191 | 13 | −74.86256 |  | 0.0130 |
| VASP | r2scan+rvv10 (spin) | 500 | Cr2F6 | 11.191 | 13 | −74.87899 |  | 0.0299 |
| VASP | r2scan+rvv10 (spin) | 500 | Cr4F12 | 11.191 | 16 | −149.72377 |  | 0.0511 |
| VASP | r2scan+rvv10 (spin) | 500 | Cr4F12 | 11.191 | 8 | −149.74212 |  | 0.0529 |
| VASP | r2scan+rvv10 (spin) | 600 | Cr2F6 | 11.191 | 32 | −74.90260 | −0.346 | 0.0463 |
| VASP | r2scan+rvv10 (spin) | 500 | Pt2F8 | 13.053 | 12 | −139.07208 |  | 0.0922 |
| VASP | r2scan+rvv10 | 600 | Pt2F8 | 12.282 | 8 | −139.10677 | −0.034 | 0.0089 |
| VASP | r2scan+rvv10 | 600 | Pt2F8 | 12.282 | 42 | −139.10974 | 0.135 | 0.0138 |
| VASP | r2scan+rvv10 | 600 | O1H2 | 650.000 | 1 | −15.06425 | −0.002 | 0.0013 |
| VASP | r2scan+rvv10 | 600 | O1H2 | 650.000 | 1 | −15.06426 | −0.002 | 0.0012 |
| VASP | r2scan+rvv10 | 600 | F1H1 | 975.000 | 1 | −9.02222 | 0.001 | 0.0004 |
| VASP | r2scan+rvv10 (spin) | 500 | Pt6O8 | 12.548 | 6 | −360.60448 |  | 0.0000 |
| VASP | r2scan+rvv10 (spin) | 600 | Pt6O8 | 12.405 | 8 | −360.89674 | 0.152 | 0.0000 |
| VASP | r2scan+rvv10 (spin) | 600 | Pt6O8 | 12.405 | 8 | −360.89674 | 0.155 | 0.0000 |
| VASP | r2scan+rvv10 (spin) | 500 | Pt6O8 | 12.405 | 10 | −360.72692 |  | 0.0000 |
| VASP | r2scan+rvv10 | 500 | Pt6O8 | 12.405 | 10 | −360.72693 |  | 0.0000 |
| VASP | r2scan+rvv10 (spin) | 500 | Pt6O8 | 12.405 | 19 | −360.72693 |  | 0.0001 |
| VASP | r2scan+rvv10 (spin) | 500 | Pt6O8 | 12.405 | 18 | −360.72683 |  | 0.0005 |
| VASP | r2scan+rvv10 | 600 | Pt6O8 | 12.405 | 19 | −360.83041 | 0.403 | 0.0000 |
| VASP | r2scan+rvv10 (spin) | 500 | Pt4O4F6 | 11.739 | 12 | −258.73792 |  | 0.3599 |
| VASP | r2scan+rvv10 (spin) | 600 | Pt4O4F6 | 11.619 | 18 | −258.79791 | −0.023 | 0.0061 |
| VASP | r2scan+rvv10 | 500 | Pt4O4F6 | 11.619 | 31 | −258.79694 |  | 0.2013 |
| VASP | r2scan+rvv10 (spin) | 500 | Pt4O4F6 | 11.619 | 31 | −258.81226 |  | 0.0331 |
| VASP | r2scan+rvv10 (spin) | 500 | Pt4O4F6 | 11.619 | 31 | −258.79694 |  | 0.2026 |
| VASP | r2scan+rvv10 (spin) | 500 | Pt4O4F6 | 11.619 | 31 | −258.79694 |  | 0.2029 |
| VASP | r2scan+rvv10 (spin) | 500 | Pt8O8F12 | 11.619 | 18 | −517.68969 |  | 0.0573 |
| VASP | r2scan+rvv10 (spin) | 600 | Pt8O8F12 | 11.619 | 46 | −517.65871 | −0.081 | 0.0587 |
